# A comparison of methods: RbXeF3

The nominal charges in RbXeF3 are Rb +1, Xe +2 and F -1.

VASP's OUTCAR for polymorph S1, relaxed in r2SCAN+D3(BJ)
  FREE ENERGIE OF THE ION-ELECTRON SYSTEM (eV)
  ---------------------------------------------------
  free  energy   TOTEN  =      -227.77130344 eV
  energy  without entropy=     -227.77130344  energy(sigma->0) =     -227.77130344
 Edisp (eV)   -1.19909
  in kB      -1.48724    -1.46914    -1.50189    -0.01249    -0.09327     0.01621
  external pressure =       -1.49 kB  Pullay stress =        0.00 kB
 VOLUME and BASIS-vectors are now :
 -----------------------------------------------------------------------------
  energy-cutoff  :      600.00
  volume of cell :      435.32
      direct lattice vectors                 reciprocal lattice vectors
     3.963471155  0.000104274 -0.001795660     0.252320883 -0.000080474  0.037052033
     0.000046228  8.120389424  0.017322026     0.000012387  0.123073234  0.034488365
    -1.986319941 -3.788019497 13.518425988     0.000033500 -0.000157712  0.073933839
  length of vectors
     3.963471564  8.120407899 14.178942126     0.255026837  0.127814195  0.073934014

VASP's OUTCAR for polymorph S1, relaxed in r2SCAN+D4
  FREE ENERGIE OF THE ION-ELECTRON SYSTEM (eV)
  ---------------------------------------------------
  free  energy   TOTEN  =      -227.41015107 eV
  energy  without entropy=     -227.41015107  energy(sigma->0) =     -227.41015107
  Edisp (eV):   -0.82642
  in kB      -1.84681    -1.67445    -1.71920    -0.01486    -0.23996     0.01139
  external pressure =       -1.75 kB  Pullay stress =        0.00 kB
 VOLUME and BASIS-vectors are now :
 -----------------------------------------------------------------------------
  energy-cutoff  :      600.00
  volume of cell :      440.51
      direct lattice vectors                 reciprocal lattice vectors
     3.977730600  0.000132685 -0.003123655     0.251428605 -0.000119338  0.036892766
     0.000104064  8.134127738  0.025602558     0.000022712  0.122831355  0.034139841
    -1.997984019 -3.780811673 13.604269581     0.000057687 -0.000231190  0.073450557
  length of vectors
     3.977731829  8.134168031 14.260526915     0.254120904  0.127487533  0.073450943

VASP's OUTCAR for polymorph S1, relaxed in r2SCAN+rVV10
  FREE ENERGIE OF THE ION-ELECTRON SYSTEM (eV)
  ---------------------------------------------------
  free  energy   TOTEN  =      -220.98998721 eV
  energy  without entropy=     -220.98998721  energy(sigma->0) =     -220.98998721
  in kB      -1.77728    -1.75813    -1.52937    -0.00131    -0.00575     0.02460
  external pressure =       -1.69 kB  Pullay stress =        0.00 kB
 VOLUME and BASIS-vectors are now :
 -----------------------------------------------------------------------------
  energy-cutoff  :      600.00
  volume of cell :      427.07
      direct lattice vectors                 reciprocal lattice vectors
     3.938584300  0.000025796  0.002938080     0.253926083  0.000248406 -0.037197226
     0.000072851  8.101614970  0.054600502     0.000024765  0.123663238 -0.034284280
     1.960872791  3.717572504 13.410683158    -0.000055732 -0.000503539  0.074715152
  length of vectors
     3.938585396  8.101798957 14.053888793     0.256636223  0.128327740  0.074716869

VASP's OUTCAR for polymorph S3, relaxed in r2SCAN+D3(BJ)
  FREE ENERGIE OF THE ION-ELECTRON SYSTEM (eV)
  ---------------------------------------------------
  free  energy   TOTEN  =      -227.76434781 eV
  energy  without entropy=     -227.76434781  energy(sigma->0) =     -227.76434781
 Edisp (eV)   -1.20306
  in kB      -1.93966    -2.18045    -2.74017    -0.00000    -0.00000    -0.12332
  external pressure =       -2.29 kB  Pullay stress =        0.00 kB
 VOLUME and BASIS-vectors are now :
 -----------------------------------------------------------------------------
  energy-cutoff  :      600.00
  volume of cell :      434.01
      direct lattice vectors                 reciprocal lattice vectors
     0.000000000  3.963439301  0.000000000     0.037159115  0.252306122  0.000521990
    -0.114319221  0.000000000  8.138096391     0.000359201 -0.000000000  0.122883905
    13.456201454 -1.981719650 -0.039333694     0.074318229 -0.000000000  0.001043979
  length of vectors
     3.963439301  8.138899296 13.601401306     0.255028335  0.122884430  0.074325561

VASP's OUTCAR for polymorph S3, relaxed in r2SCAN+D4
  FREE ENERGIE OF THE ION-ELECTRON SYSTEM (eV)
  ---------------------------------------------------
  free  energy   TOTEN  =      -227.40210727 eV
  energy  without entropy=     -227.40210727  energy(sigma->0) =     -227.40210727
  Edisp (eV):   -0.83023
  in kB      -1.56084    -1.70301    -1.49177     0.00000    -0.00000     0.14260
  external pressure =       -1.59 kB  Pullay stress =        0.00 kB
 VOLUME and BASIS-vectors are now :
 -----------------------------------------------------------------------------
  energy-cutoff  :      600.00
  volume of cell :      438.43
      direct lattice vectors                 reciprocal lattice vectors
     0.000000000  3.972649611  0.000000000     0.036883300  0.251721168  0.000548511
    -0.121068763  0.000000000  8.140974760     0.000446751 -0.000000000  0.122842057
    13.557003912 -1.986324805 -0.049303991     0.073766600 -0.000000000  0.001097022
  length of vectors
     3.972649611  8.141874949 13.701834629     0.254409562  0.122842870  0.073774757

VASP's OUTCAR for polymorph S3, relaxed in r2SCAN+rVV10
  FREE ENERGIE OF THE ION-ELECTRON SYSTEM (eV)
  ---------------------------------------------------
  free  energy   TOTEN  =      -220.98687009 eV
  energy  without entropy=     -220.98687009  energy(sigma->0) =     -220.98687009
  in kB      -1.84164    -1.92192    -1.62513     0.00000    -0.00000     0.01119
  external pressure =       -1.80 kB  Pullay stress =        0.00 kB
 VOLUME and BASIS-vectors are now :
 -----------------------------------------------------------------------------
  energy-cutoff  :      600.00
  volume of cell :      424.78
      direct lattice vectors                 reciprocal lattice vectors
    -0.000000000  3.938085332  0.000000000     0.037568647  0.253930506  0.000659028
    -0.142170781  0.000000000  8.104608317    -0.000803812 -0.000000000  0.123372492
    13.307449010 -1.969042666  0.086702408     0.075137295 -0.000000000  0.001318056
  length of vectors
     3.938085332  8.105855199 13.452614819     0.256695421  0.123375110  0.075148855

VASP's OUTCAR for polymorph S5, relaxed in r2SCAN+D3(BJ)
  FREE ENERGIE OF THE ION-ELECTRON SYSTEM (eV)
  ---------------------------------------------------
  free  energy   TOTEN  =      -227.74238408 eV
  energy  without entropy=     -227.74238408  energy(sigma->0) =     -227.74238408
 Edisp (eV)   -1.19184
  in kB      -2.03621    -2.13934    -1.34558     0.00000     0.00000     0.32520
  external pressure =       -1.84 kB  Pullay stress =        0.00 kB
 VOLUME and BASIS-vectors are now :
 -----------------------------------------------------------------------------
  energy-cutoff  :      600.00
  volume of cell :      438.07
      direct lattice vectors                 reciprocal lattice vectors
     0.000000000  3.969539856  0.000000000     0.000000000  0.251918367  0.000000000
    -0.091114721  0.000000000  8.128273941     0.000287041  0.000000000  0.123030567
    13.577392957  0.000000000 -0.031677205     0.073653768  0.000000000  0.000825629
  length of vectors
     3.969539856  8.128784605 13.577429910     0.251918367  0.123030902  0.073658396

VASP's OUTCAR for polymorph S5, relaxed in r2SCAN+D4
  FREE ENERGIE OF THE ION-ELECTRON SYSTEM (eV)
  ---------------------------------------------------
  free  energy   TOTEN  =      -227.38369432 eV
  energy  without entropy=     -227.38369432  energy(sigma->0) =     -227.38369432
  Edisp (eV):   -0.82568
  in kB      -1.41615    -1.54150    -1.17891     0.00000     0.00000     0.14759
  external pressure =       -1.38 kB  Pullay stress =        0.00 kB
 VOLUME and BASIS-vectors are now :
 -----------------------------------------------------------------------------
  energy-cutoff  :      600.00
  volume of cell :      441.59
      direct lattice vectors                 reciprocal lattice vectors
     0.000000000  3.977646909  0.000000000     0.000000000  0.251404919  0.000000000
    -0.096233062  0.000000000  8.135583139     0.000355832  0.000000000  0.122921028
    13.646481384  0.000000000 -0.039503824     0.073281472  0.000000000  0.000866822
  length of vectors
     3.977646909  8.136152273 13.646538561     0.251404919  0.122921543  0.073286598

VASP's OUTCAR for polymorph S5, relaxed in r2SCAN+rVV10
  FREE ENERGIE OF THE ION-ELECTRON SYSTEM (eV)
  ---------------------------------------------------
  free  energy   TOTEN  =      -220.95662210 eV
  energy  without entropy=     -220.95662210  energy(sigma->0) =     -220.95662210
  in kB      -1.59768    -1.92742    -1.60576    -0.01084     0.16504    -0.00856
  external pressure =       -1.71 kB  Pullay stress =        0.00 kB
 VOLUME and BASIS-vectors are now :
 -----------------------------------------------------------------------------
  energy-cutoff  :      600.00
  volume of cell :      427.15
      direct lattice vectors                 reciprocal lattice vectors
     3.939350093 -0.000070372 -0.011043448     0.253846509 -0.000040950 -0.000880894
     0.001165698  8.114611131 -0.041306190    -0.000002569  0.123225833 -0.001701587
     0.046396848  0.184506663 13.361563033     0.000209798  0.000380909  0.074835555
  length of vectors
     3.939365573  8.114716345 13.362917423     0.253848041  0.123237581  0.074836819

VASP's OUTCAR for polymorph S2, relaxed in r2SCAN+D3(BJ)
  FREE ENERGIE OF THE ION-ELECTRON SYSTEM (eV)
  ---------------------------------------------------
  free  energy   TOTEN  =      -227.86745245 eV
  energy  without entropy=     -227.86745245  energy(sigma->0) =     -227.86745245
 Edisp (eV)   -1.23808
  in kB      -1.91956    -1.52920    -1.57415     0.00000     0.00000     0.00000
  external pressure =       -1.67 kB  Pullay stress =        0.00 kB
 VOLUME and BASIS-vectors are now :
 -----------------------------------------------------------------------------
  energy-cutoff  :      600.00
  volume of cell :      420.42
      direct lattice vectors                 reciprocal lattice vectors
     3.926930307  0.000000000  0.000000000     0.254651833  0.000000000  0.000000000
     0.000000000  6.902720591  0.000000000     0.000000000  0.144870415  0.000000000
     0.000000000  0.000000000 15.510075976     0.000000000  0.000000000  0.064474217
  length of vectors
     3.926930307  6.902720591 15.510075976     0.254651833  0.144870415  0.064474217

VASP's OUTCAR for polymorph S2, relaxed in r2SCAN+D4
  FREE ENERGIE OF THE ION-ELECTRON SYSTEM (eV)
  ---------------------------------------------------
  free  energy   TOTEN  =      -227.48668877 eV
  energy  without entropy=     -227.48668877  energy(sigma->0) =     -227.48668877
  Edisp (eV):   -0.84894
  in kB      -2.12124    -1.90921    -1.70185     0.00000     0.00000     0.00000
  external pressure =       -1.91 kB  Pullay stress =        0.00 kB
 VOLUME and BASIS-vectors are now :
 -----------------------------------------------------------------------------
  energy-cutoff  :      600.00
  volume of cell :      423.94
      direct lattice vectors                 reciprocal lattice vectors
     3.935945861  0.000000000  0.000000000     0.254068535  0.000000000  0.000000000
     0.000000000  6.913599367  0.000000000     0.000000000  0.144642457  0.000000000
     0.000000000  0.000000000 15.579502329     0.000000000  0.000000000  0.064186903
  length of vectors
     3.935945861  6.913599367 15.579502329     0.254068535  0.144642457  0.064186903

VASP's OUTCAR for polymorph S2, relaxed in r2SCAN+rVV10
  FREE ENERGIE OF THE ION-ELECTRON SYSTEM (eV)
  ---------------------------------------------------
  free  energy   TOTEN  =      -221.12652328 eV
  energy  without entropy=     -221.12652328  energy(sigma->0) =     -221.12652328
  in kB      -1.63235    -1.91997    -1.77680     0.00000     0.00000     0.00000
  external pressure =       -1.78 kB  Pullay stress =        0.00 kB
 VOLUME and BASIS-vectors are now :
 -----------------------------------------------------------------------------
  energy-cutoff  :      600.00
  volume of cell :      411.96
      direct lattice vectors                 reciprocal lattice vectors
     3.904446291  0.000000000  0.000000000     0.256118262  0.000000000  0.000000000
     0.000000000  6.879212568  0.000000000     0.000000000  0.145365475  0.000000000
     0.000000000  0.000000000 15.337666314     0.000000000  0.000000000  0.065198967
  length of vectors
     3.904446291  6.879212568 15.337666314     0.256118262  0.145365475  0.065198967

VASP's OUTCAR for polymorph S49, relaxed in r2SCAN+D3(BJ)
  FREE ENERGIE OF THE ION-ELECTRON SYSTEM (eV)
  ---------------------------------------------------
  free  energy   TOTEN  =      -113.76525496 eV
  energy  without entropy=     -113.76525496  energy(sigma->0) =     -113.76525496
 Edisp (eV)   -0.56788
  in kB      -1.97112    -2.14891    -1.35381     0.00000     0.00000    -0.04576
  external pressure =       -1.82 kB  Pullay stress =        0.00 kB
 VOLUME and BASIS-vectors are now :
 -----------------------------------------------------------------------------
  energy-cutoff  :      600.00
  volume of cell :      228.59
      direct lattice vectors                 reciprocal lattice vectors
     4.363660117  0.000000000 -0.002133681     0.229166890  0.000000000  0.003008044
     0.000000000  5.492713486  0.000000000     0.000000000  0.182059378  0.000000000
    -0.125184634  0.000000000  9.537152630     0.000051270  0.000000000  0.104853771
  length of vectors
     4.363660639  5.492713486  9.537974181     0.229186631  0.182059378  0.104853784

VASP's OUTCAR for polymorph S49, relaxed in r2SCAN+D4
  FREE ENERGIE OF THE ION-ELECTRON SYSTEM (eV)
  ---------------------------------------------------
  free  energy   TOTEN  =      -113.58983424 eV
  energy  without entropy=     -113.58983424  energy(sigma->0) =     -113.58983424
  Edisp (eV):   -0.38845
  in kB      -2.01900    -2.16547    -1.13181     0.00000     0.00000    -0.01856
  external pressure =       -1.77 kB  Pullay stress =        0.00 kB
 VOLUME and BASIS-vectors are now :
 -----------------------------------------------------------------------------
  energy-cutoff  :      600.00
  volume of cell :      230.49
      direct lattice vectors                 reciprocal lattice vectors
     4.386653267  0.000000000 -0.001943481     0.227965548  0.000000000  0.002991682
    -0.000000000  5.498740053  0.000000000     0.000000000  0.181859842  0.000000000
    -0.125400268 -0.000000000  9.555474378     0.000046366  0.000000000  0.104652660
  length of vectors
     4.386653697  5.498740053  9.556297181     0.227985177  0.181859842  0.104652671

VASP's OUTCAR for polymorph S49, relaxed in r2SCAN+rVV10
  FREE ENERGIE OF THE ION-ELECTRON SYSTEM (eV)
  ---------------------------------------------------
  free  energy   TOTEN  =      -110.34243525 eV
  energy  without entropy=     -110.34243525  energy(sigma->0) =     -110.34243525
  in kB      -1.73894    -1.71722    -1.43029     0.00000     0.00000    -0.07027
  external pressure =       -1.63 kB  Pullay stress =        0.00 kB
 VOLUME and BASIS-vectors are now :
 -----------------------------------------------------------------------------
  energy-cutoff  :      600.00
  volume of cell :      223.78
      direct lattice vectors                 reciprocal lattice vectors
     4.305808220  0.000000000 -0.004471696     0.232247207 -0.000000000  0.002668104
     0.000000000  5.476227529  0.000000000     0.000000000  0.182607460  0.000000000
    -0.109027518 -0.000000000  9.490384926     0.000109431 -0.000000000  0.105371061
  length of vectors
     4.305810542  5.476227529  9.491011170     0.232262532  0.182607460  0.105371118

VASP's OUTCAR for polymorph S6, relaxed in r2SCAN+D3(BJ)
  FREE ENERGIE OF THE ION-ELECTRON SYSTEM (eV)
  ---------------------------------------------------
  free  energy   TOTEN  =      -683.14981792 eV
  energy  without entropy=     -683.14981792  energy(sigma->0) =     -683.14981792
 Edisp (eV)   -3.55706
  in kB      -2.40700    -1.52643    -1.56815    -0.00007     0.01894    -0.03299
  external pressure =       -1.83 kB  Pullay stress =        0.00 kB
 VOLUME and BASIS-vectors are now :
 -----------------------------------------------------------------------------
  energy-cutoff  :      600.00
  volume of cell :     1319.19
      direct lattice vectors                 reciprocal lattice vectors
     3.974686036  0.000185936 -0.005692849     0.251592038 -0.000099292 -0.000115405
     0.003205365  8.104432628  0.015091139    -0.000023447  0.123412253 -0.012339543
     0.020404811  4.095475042 40.960295608     0.000034976 -0.000045483  0.024418417
  length of vectors
     3.974690117  8.104447312 41.164537511     0.251592084  0.124027614  0.024418484

VASP's OUTCAR for polymorph S6, relaxed in r2SCAN+D4
  FREE ENERGIE OF THE ION-ELECTRON SYSTEM (eV)
  ---------------------------------------------------
  free  energy   TOTEN  =      -682.08064024 eV
  energy  without entropy=     -682.08064024  energy(sigma->0) =     -682.08064024
  Edisp (eV):   -2.45783
  in kB      -2.52008    -1.66930    -1.69106    -0.03851    -0.02902    -0.02791
  external pressure =       -1.96 kB  Pullay stress =        0.00 kB
 VOLUME and BASIS-vectors are now :
 -----------------------------------------------------------------------------
  energy-cutoff  :      600.00
  volume of cell :     1332.92
      direct lattice vectors                 reciprocal lattice vectors
     3.986790667  0.000835502 -0.006057875     0.250828207 -0.000140182 -0.000092829
     0.004543346  8.114430005  0.022659323    -0.000044642  0.123271835 -0.012377788
     0.017565665  4.138312873 41.213877288     0.000036893 -0.000067795  0.024270464
  length of vectors
     3.986795357  8.114462914 41.421125323     0.250828263  0.123891714  0.024270586

VASP's OUTCAR for polymorph S6, relaxed in r2SCAN+rVV10
  FREE ENERGIE OF THE ION-ELECTRON SYSTEM (eV)
  ---------------------------------------------------
  free  energy   TOTEN  =      -662.77309485 eV
  energy  without entropy=     -662.77309485  energy(sigma->0) =     -662.77309485
  in kB      -2.85622    -1.76722    -1.85851    -0.00276     0.02080    -0.00537
  external pressure =       -2.16 kB  Pullay stress =        0.00 kB
 VOLUME and BASIS-vectors are now :
 -----------------------------------------------------------------------------
  energy-cutoff  :      600.00
  volume of cell :     1292.87
      direct lattice vectors                 reciprocal lattice vectors
     3.951409571  0.000153682 -0.005343505     0.253074435 -0.000080785  0.000136694
     0.002556274  8.086686252  0.046484659    -0.000020695  0.123727568 -0.011745239
    -0.020639403  3.842948138 40.482704948     0.000033428 -0.000142082  0.024715411
  length of vectors
     3.951413187  8.086820259 40.664703076     0.253074484  0.124283797  0.024715842

VASP's OUTCAR for polymorph S11, relaxed in r2SCAN+D3(BJ)
  FREE ENERGIE OF THE ION-ELECTRON SYSTEM (eV)
  ---------------------------------------------------
  free  energy   TOTEN  =      -113.81647523 eV
  energy  without entropy=     -113.81647523  energy(sigma->0) =     -113.81647523
 Edisp (eV)   -0.57852
  in kB      -1.61778    -1.44680    -2.29517    -0.24988    -0.05912     0.13045
  external pressure =       -1.79 kB  Pullay stress =        0.00 kB
 VOLUME and BASIS-vectors are now :
 -----------------------------------------------------------------------------
  energy-cutoff  :      600.00
  volume of cell :      224.58
      direct lattice vectors                 reciprocal lattice vectors
     4.336955413  0.022665407  0.005212446     0.230519885  0.008870255  0.008535514
    -0.210610746  5.465359764  0.008298082    -0.000960453  0.182927937  0.003703599
    -0.343283978 -0.193580525  9.472292986    -0.000126010 -0.000165133  0.105563117
  length of vectors
     4.337017771  5.469422555  9.480487947     0.230848335  0.182967946  0.105563322

VASP's OUTCAR for polymorph S11, relaxed in r2SCAN+D4
  FREE ENERGIE OF THE ION-ELECTRON SYSTEM (eV)
  ---------------------------------------------------
  free  energy   TOTEN  =      -113.63700122 eV
  energy  without entropy=     -113.63700122  energy(sigma->0) =     -113.63700122
  Edisp (eV):   -0.39509
  in kB      -1.51396    -1.76898    -2.20170    -0.02123     0.02191     0.09619
  external pressure =       -1.83 kB  Pullay stress =        0.00 kB
 VOLUME and BASIS-vectors are now :
 -----------------------------------------------------------------------------
  energy-cutoff  :      600.00
  volume of cell :      226.48
      direct lattice vectors                 reciprocal lattice vectors
     4.349503609  0.031255967  0.012412162     0.229827786  0.008394099  0.008125000
    -0.200385044  5.477037213  0.009755171    -0.001322015  0.182525626  0.003633212
    -0.328970320 -0.191548128  9.503309653    -0.000298818 -0.000198326  0.105212157
  length of vectors
     4.349633622  5.480710352  9.510930897     0.230124505  0.182566569  0.105212768

VASP's OUTCAR for polymorph S11, relaxed in r2SCAN+rVV10
  FREE ENERGIE OF THE ION-ELECTRON SYSTEM (eV)
  ---------------------------------------------------
  free  energy   TOTEN  =      -110.40835881 eV
  energy  without entropy=     -110.40835881  energy(sigma->0) =     -110.40835881
  in kB      -1.50278    -1.37928    -1.34925    -0.12307    -0.04250    -0.08209
  external pressure =       -1.41 kB  Pullay stress =        0.00 kB
 VOLUME and BASIS-vectors are now :
 -----------------------------------------------------------------------------
  energy-cutoff  :      600.00
  volume of cell :      218.54
      direct lattice vectors                 reciprocal lattice vectors
     4.283503146 -0.038816295 -0.014277287     0.233553745  0.008044204  0.008121703
    -0.187174853  5.446397671 -0.011887383     0.001676422  0.183673078  0.003603799
    -0.319674887 -0.180968718  9.372050720     0.000357920  0.000245223  0.106717177
  length of vectors
     4.283702808  5.449625980  9.379247113     0.233833323  0.183716078  0.106718059

VASP's OUTCAR for polymorph S20, relaxed in r2SCAN+D3(BJ)
  FREE ENERGIE OF THE ION-ELECTRON SYSTEM (eV)
  ---------------------------------------------------
  free  energy   TOTEN  =      -227.57869770 eV
  energy  without entropy=     -227.57869770  energy(sigma->0) =     -227.57869770
 Edisp (eV)   -1.14757
  in kB      -1.74395    -1.96371    -1.68054     0.33965    -0.07929     0.08528
  external pressure =       -1.80 kB  Pullay stress =        0.00 kB
 VOLUME and BASIS-vectors are now :
 -----------------------------------------------------------------------------
  energy-cutoff  :      600.00
  volume of cell :      452.74
      direct lattice vectors                 reciprocal lattice vectors
     4.340392430  0.006842446 -0.000502980     0.230387808  0.004320820  0.006087223
    -0.103027499  5.487846978  0.003988676    -0.000286917  0.182213341  0.002884501
    -0.496529389 -0.301663894 19.006656579     0.000006157 -0.000038124  0.052612702
  length of vectors
     4.340397852  5.488815449 19.015534093     0.230508711  0.182236397  0.052612716

VASP's OUTCAR for polymorph S20, relaxed in r2SCAN+D4
  FREE ENERGIE OF THE ION-ELECTRON SYSTEM (eV)
  ---------------------------------------------------
  free  energy   TOTEN  =      -227.22463618 eV
  energy  without entropy=     -227.22463618  energy(sigma->0) =     -227.22463618
  Edisp (eV):   -0.78062
  in kB      -2.26103    -2.24610    -2.37418    -0.00748     0.06477     0.03564
  external pressure =       -2.29 kB  Pullay stress =        0.00 kB
 VOLUME and BASIS-vectors are now :
 -----------------------------------------------------------------------------
  energy-cutoff  :      600.00
  volume of cell :      458.68
      direct lattice vectors                 reciprocal lattice vectors
     4.372564618  0.017886589  0.015718566     0.228664762  0.003727645  0.005209090
    -0.089784453  5.498451208  0.006577959    -0.000753885  0.181853762  0.002778083
    -0.429758275 -0.293180342 19.075009537    -0.000188169 -0.000065783  0.052419363
  length of vectors
     4.372629454  5.499188140 19.082102498     0.228754460  0.181876543  0.052419742

VASP's OUTCAR for polymorph S20, relaxed in r2SCAN+rVV10
  FREE ENERGIE OF THE ION-ELECTRON SYSTEM (eV)
  ---------------------------------------------------
  free  energy   TOTEN  =      -220.74586354 eV
  energy  without entropy=     -220.74586354  energy(sigma->0) =     -220.74586354
  in kB      -1.60615    -1.66368    -1.61238    -0.00360     0.00170     0.00392
  external pressure =       -1.63 kB  Pullay stress =        0.00 kB
 VOLUME and BASIS-vectors are now :
 -----------------------------------------------------------------------------
  energy-cutoff  :      600.00
  volume of cell :      443.03
      direct lattice vectors                 reciprocal lattice vectors
     4.294016435 -0.021350642  0.000387015     0.232899300  0.003550008  0.006130780
    -0.083348163  5.471552236 -0.002010014     0.000908540  0.182778425  0.002972937
    -0.491769118 -0.304282009 18.857776381    -0.000004683  0.000019409  0.053028713
  length of vectors
     4.294069532  5.472187389 18.866641313     0.233007023  0.182804859  0.053028716

VASP's OUTCAR for polymorph S52, relaxed in r2SCAN+D3(BJ)
  FREE ENERGIE OF THE ION-ELECTRON SYSTEM (eV)
  ---------------------------------------------------
  free  energy   TOTEN  =      -341.30058552 eV
  energy  without entropy=     -341.30058552  energy(sigma->0) =     -341.30058552
 Edisp (eV)   -1.70587
  in kB      -1.52403    -1.58226    -1.42664     0.09978    -0.12534     0.05164
  external pressure =       -1.51 kB  Pullay stress =        0.00 kB
 VOLUME and BASIS-vectors are now :
 -----------------------------------------------------------------------------
  energy-cutoff  :      600.00
  volume of cell :      684.96
      direct lattice vectors                 reciprocal lattice vectors
     4.365514226  0.004699861  0.003998491     0.229075301 -0.004540026 -0.002537642
     0.217915560 10.987233653  0.014480496    -0.000081723  0.091039781 -0.017785067
     0.213549619  2.790736817 14.284490246    -0.000064040 -0.000091018  0.070024738
  length of vectors
     4.365518587 10.989403998 14.556114763     0.229134338  0.092760751  0.070024826

VASP's OUTCAR for polymorph S52, relaxed in r2SCAN+D4
  FREE ENERGIE OF THE ION-ELECTRON SYSTEM (eV)
  ---------------------------------------------------
  free  energy   TOTEN  =      -340.77427957 eV
  energy  without entropy=     -340.77427957  energy(sigma->0) =     -340.77427957
  Edisp (eV):   -1.16580
  in kB      -1.38555    -1.52630    -1.38230     0.02172    -0.05609     0.10011
  external pressure =       -1.43 kB  Pullay stress =        0.00 kB
 VOLUME and BASIS-vectors are now :
 -----------------------------------------------------------------------------
  energy-cutoff  :      600.00
  volume of cell :      691.26
      direct lattice vectors                 reciprocal lattice vectors
     4.386078061  0.006003301  0.002992331     0.228002094 -0.004593262 -0.002475661
     0.222186504 11.016680820  0.022818038    -0.000112135  0.090810617 -0.017822351
     0.211993507  2.809130995 14.312092829    -0.000047491 -0.000143821  0.069899915
  length of vectors
     4.386083190 11.018944768 14.586711738     0.228061794  0.092543055  0.069900080

VASP's OUTCAR for polymorph S52, relaxed in r2SCAN+rVV10
  FREE ENERGIE OF THE ION-ELECTRON SYSTEM (eV)
  ---------------------------------------------------
  free  energy   TOTEN  =      -331.03294926 eV
  energy  without entropy=     -331.03294926  energy(sigma->0) =     -331.03294926
  in kB      -2.05743    -2.01855    -2.20640     0.13637     0.22183     0.08548
  external pressure =       -2.09 kB  Pullay stress =        0.00 kB
 VOLUME and BASIS-vectors are now :
 -----------------------------------------------------------------------------
  energy-cutoff  :      600.00
  volume of cell :      671.62
      direct lattice vectors                 reciprocal lattice vectors
     4.316391323  0.008347089  0.004572130     0.231684710 -0.003870931 -0.002091591
     0.182566840 10.930152959 -0.005701730    -0.000158087  0.091483398 -0.017771327
     0.174714057  2.765521468 14.234822344    -0.000074479  0.000037887  0.070243816
  length of vectors
     4.316401816 10.931679051 14.502027484     0.231726485  0.093193654  0.070243865

VASP's OUTCAR for polymorph S7, relaxed in r2SCAN+D3(BJ)
  FREE ENERGIE OF THE ION-ELECTRON SYSTEM (eV)
  ---------------------------------------------------
  free  energy   TOTEN  =      -683.06121281 eV
  energy  without entropy=     -683.06121281  energy(sigma->0) =     -683.06121281
 Edisp (eV)   -3.54171
  in kB      -2.71083    -1.71728    -1.66054     0.00311    -0.02308     0.00237
  external pressure =       -2.03 kB  Pullay stress =        0.00 kB
 VOLUME and BASIS-vectors are now :
 -----------------------------------------------------------------------------
  energy-cutoff  :      600.00
  volume of cell :     1325.44
      direct lattice vectors                 reciprocal lattice vectors
     3.966230586  0.000453220 -0.005131143     0.252117370 -0.000324046 -0.008677322
     0.010969896  8.105185722  0.016047226    -0.000027952  0.123399038 -0.010706759
     1.423840119  3.578150987 41.235688620     0.000031383 -0.000048062  0.024253925
  length of vectors
     3.966233931  8.105209031 41.415124063     0.252266861  0.123862658  0.024253993

VASP's OUTCAR for polymorph S7, relaxed in r2SCAN+D4
  FREE ENERGIE OF THE ION-ELECTRON SYSTEM (eV)
  ---------------------------------------------------
  free  energy   TOTEN  =      -681.99697725 eV
  energy  without entropy=     -681.99697725  energy(sigma->0) =     -681.99697725
  Edisp (eV):   -2.45333
  in kB      -2.73709    -1.79764    -1.69628    -0.01327    -0.01578    -0.00408
  external pressure =       -2.08 kB  Pullay stress =        0.00 kB
 VOLUME and BASIS-vectors are now :
 -----------------------------------------------------------------------------
  energy-cutoff  :      600.00
  volume of cell :     1337.35
      direct lattice vectors                 reciprocal lattice vectors
     3.976508745  0.000172520 -0.007599706     0.251460688 -0.000301732 -0.008477461
     0.010420406  8.113761874  0.020305762    -0.000025824  0.123274239 -0.010713772
     1.401921860  3.603231114 41.455927605     0.000046110 -0.000060437  0.024125696
  length of vectors
     3.976516011  8.113793975 41.635833040     0.251603728  0.123738933  0.024125816

VASP's OUTCAR for polymorph S7, relaxed in r2SCAN+rVV10
  FREE ENERGIE OF THE ION-ELECTRON SYSTEM (eV)
  ---------------------------------------------------
  free  energy   TOTEN  =      -662.68097792 eV
  energy  without entropy=     -662.68097792  energy(sigma->0) =     -662.68097792
  in kB      -2.76564    -1.71142    -1.85061    -0.04688    -0.14129    -0.00794
  external pressure =       -2.11 kB  Pullay stress =        0.00 kB
 VOLUME and BASIS-vectors are now :
 -----------------------------------------------------------------------------
  energy-cutoff  :      600.00
  volume of cell :     1296.05
      direct lattice vectors                 reciprocal lattice vectors
     3.940868524 -0.004169219  0.013796683     0.253780089  0.000107025 -0.008228014
    -0.001621894  8.079688453  0.055071316     0.000176978  0.123856635 -0.013123576
     1.318977744  4.314614031 40.737907100    -0.000086187 -0.000167471  0.024567689
  length of vectors
     3.940894880  8.079876297 40.986981731     0.253913460  0.124550092  0.024568411

VASP's OUTCAR for polymorph S37, relaxed in r2SCAN+D3(BJ)
  FREE ENERGIE OF THE ION-ELECTRON SYSTEM (eV)
  ---------------------------------------------------
  free  energy   TOTEN  =      -113.77665391 eV
  energy  without entropy=     -113.77665391  energy(sigma->0) =     -113.77665391
 Edisp (eV)   -0.58124
  in kB      -1.59590    -1.79206    -1.80664     0.00000     0.00000    -0.00204
  external pressure =       -1.73 kB  Pullay stress =        0.00 kB
 VOLUME and BASIS-vectors are now :
 -----------------------------------------------------------------------------
  energy-cutoff  :      600.00
  volume of cell :      223.59
      direct lattice vectors                 reciprocal lattice vectors
     4.287930160 -0.000000000 -0.000401682     0.233216430  0.000000000  0.039241576
    -0.000000000  5.509773802  0.000000000     0.000000000  0.181495654  0.000000000
    -1.592438088 -0.000000000  9.464011531     0.000009898  0.000000000  0.105665104
  length of vectors
     4.287930179  5.509773802  9.597050240     0.236494829  0.181495654  0.105665104

VASP's OUTCAR for polymorph S37, relaxed in r2SCAN+D4
  FREE ENERGIE OF THE ION-ELECTRON SYSTEM (eV)
  ---------------------------------------------------
  free  energy   TOTEN  =      -113.59686040 eV
  energy  without entropy=     -113.59686040  energy(sigma->0) =     -113.59686040
  Edisp (eV):   -0.39652
  in kB      -1.50329    -1.52296    -1.50529     0.00000     0.00000     0.06072
  external pressure =       -1.51 kB  Pullay stress =        0.00 kB
 VOLUME and BASIS-vectors are now :
 -----------------------------------------------------------------------------
  energy-cutoff  :      600.00
  volume of cell :      225.77
      direct lattice vectors                 reciprocal lattice vectors
     4.316345912 -0.000000000  0.005685700     0.231626337  0.000000000  0.038800568
    -0.000000000  5.511300819  0.000000000     0.000000000  0.181445367  0.000000000
    -1.589469619 -0.000000000  9.488598734    -0.000138794 -0.000000000  0.105366390
  length of vectors
     4.316349657  5.511300819  9.620806599     0.234853665  0.181445367  0.105366481

VASP's OUTCAR for polymorph S37, relaxed in r2SCAN+rVV10
  FREE ENERGIE OF THE ION-ELECTRON SYSTEM (eV)
  ---------------------------------------------------
  free  energy   TOTEN  =      -110.36957021 eV
  energy  without entropy=     -110.36957021  energy(sigma->0) =     -110.36957021
  in kB      -1.77830    -1.98834    -1.46373     0.00000     0.00000    -0.31944
  external pressure =       -1.74 kB  Pullay stress =        0.00 kB
 VOLUME and BASIS-vectors are now :
 -----------------------------------------------------------------------------
  energy-cutoff  :      600.00
  volume of cell :      217.77
      direct lattice vectors                 reciprocal lattice vectors
     4.228795913 -0.000000000 -0.020202163     0.236657389 -0.000000000  0.038401813
     0.000000000  5.484680194  0.000000000     0.000000000  0.182326036  0.000000000
    -1.524744234  0.000000000  9.396483069     0.000508806 -0.000000000  0.106505359
  length of vectors
     4.228844169  5.484680194  9.519387535     0.239752829  0.182326036  0.106506574

VASP's OUTCAR for polymorph S8, relaxed in r2SCAN+D3(BJ)
  FREE ENERGIE OF THE ION-ELECTRON SYSTEM (eV)
  ---------------------------------------------------
  free  energy   TOTEN  =      -227.63399342 eV
  energy  without entropy=     -227.63399342  energy(sigma->0) =     -227.63399342
 Edisp (eV)   -1.19065
  in kB      -1.71140    -1.65077    -1.58790     0.00000     0.00000     0.05462
  external pressure =       -1.65 kB  Pullay stress =        0.00 kB
 VOLUME and BASIS-vectors are now :
 -----------------------------------------------------------------------------
  energy-cutoff  :      600.00
  volume of cell :      438.74
      direct lattice vectors                 reciprocal lattice vectors
    -0.000000000 -3.972885918  0.000000000     0.000000000 -0.251706196  0.000000000
    -6.873775996 -0.000000000  0.000261098    -0.145480456  0.000000000 -0.000266190
     0.029396589  0.000000000-16.066096900    -0.000002364  0.000000000 -0.062242876
  length of vectors
     3.972885918  6.873776001 16.066123794     0.251706196  0.145480700  0.062242876

VASP's OUTCAR for polymorph S8, relaxed in r2SCAN+D4
  FREE ENERGIE OF THE ION-ELECTRON SYSTEM (eV)
  ---------------------------------------------------
  free  energy   TOTEN  =      -227.27260926 eV
  energy  without entropy=     -227.27260926  energy(sigma->0) =     -227.27260926
  Edisp (eV):   -0.82410
  in kB      -2.06896    -1.75827    -2.16591     0.00000     0.00000     0.01555
  external pressure =       -2.00 kB  Pullay stress =        0.00 kB
 VOLUME and BASIS-vectors are now :
 -----------------------------------------------------------------------------
  energy-cutoff  :      600.00
  volume of cell :      442.62
      direct lattice vectors                 reciprocal lattice vectors
    -0.000000000 -3.981522607  0.000000000     0.000000000 -0.251160196  0.000000000
    -6.885108574 -0.000000000 -0.001102764    -0.145240954  0.000000000 -0.000236383
     0.026278557  0.000000000-16.146322863     0.000009920 -0.000000000 -0.061933590
  length of vectors
     3.981522607  6.885108662 16.146344248     0.251160196  0.145241147  0.061933591

VASP's OUTCAR for polymorph S8, relaxed in r2SCAN+rVV10
  FREE ENERGIE OF THE ION-ELECTRON SYSTEM (eV)
  ---------------------------------------------------
  free  energy   TOTEN  =      -220.84536619 eV
  energy  without entropy=     -220.84536619  energy(sigma->0) =     -220.84536619
  in kB      -1.65723    -1.60720    -1.60076     0.00000     0.00000     0.04017
  external pressure =       -1.62 kB  Pullay stress =        0.00 kB
 VOLUME and BASIS-vectors are now :
 -----------------------------------------------------------------------------
  energy-cutoff  :      600.00
  volume of cell :      430.37
      direct lattice vectors                 reciprocal lattice vectors
     0.000000000 -3.953398740  0.000000000     0.000000000 -0.252946911  0.000000000
    -6.848600205 -0.000000000  0.001932054    -0.146015302 -0.000000000 -0.000222310
     0.024201086  0.000000000-15.895481880    -0.000017748 -0.000000000 -0.062910985
  length of vectors
     3.953398740  6.848600478 15.895500303     0.252946911  0.146015472  0.062910988

VASP's OUTCAR for RbF, relaxed in r2SCAN+D3(BJ)
  FREE ENERGIE OF THE ION-ELECTRON SYSTEM (eV)
  ---------------------------------------------------
  free  energy   TOTEN  =       -25.15608935 eV
  energy  without entropy=      -25.15608935  energy(sigma->0) =      -25.15608935
 Edisp (eV)   -0.14540
  in kB      -1.62161    -1.62161    -1.62161     0.00000    -0.00000    -0.00000
  external pressure =       -1.62 kB  Pullay stress =        0.00 kB
 VOLUME and BASIS-vectors are now :
 -----------------------------------------------------------------------------
  energy-cutoff  :      600.00
  volume of cell :       44.08
      direct lattice vectors                 reciprocal lattice vectors
     0.000000000  2.803809595  2.803809595    -0.178328800  0.178328800  0.178328800
     2.803809595  0.000000000  2.803809595     0.178328800 -0.178328800  0.178328800
     2.803809595  2.803809595  0.000000000     0.178328800  0.178328800 -0.178328800
  length of vectors
     3.965185556  3.965185556  3.965185556     0.308874542  0.308874542  0.308874542

VASP's OUTCAR for RbF, relaxed in r2SCAN+D4
  FREE ENERGIE OF THE ION-ELECTRON SYSTEM (eV)
  ---------------------------------------------------
  free  energy   TOTEN  =       -25.06725297 eV
  energy  without entropy=      -25.06725297  energy(sigma->0) =      -25.06725297
  Edisp (eV):   -0.05528
  in kB      -2.43467    -2.43467    -2.43467     0.00000     0.00000    -0.00000
  external pressure =       -2.43 kB  Pullay stress =        0.00 kB
 VOLUME and BASIS-vectors are now :
 -----------------------------------------------------------------------------
  energy-cutoff  :      600.00
  volume of cell :       44.68
      direct lattice vectors                 reciprocal lattice vectors
     0.000000000  2.816344287  2.816344287    -0.177535113  0.177535113  0.177535113
     2.816344287  0.000000000  2.816344287     0.177535113 -0.177535113  0.177535113
     2.816344287  2.816344287  0.000000000     0.177535113  0.177535113 -0.177535113
  length of vectors
     3.982912287  3.982912287  3.982912287     0.307499835  0.307499835  0.307499835

VASP's OUTCAR for RbF, relaxed in r2SCAN+rVV10
  FREE ENERGIE OF THE ION-ELECTRON SYSTEM (eV)
  ---------------------------------------------------
  free  energy   TOTEN  =       -24.49706940 eV
  energy  without entropy=      -24.49706940  energy(sigma->0) =      -24.49706940
  in kB      -1.48790    -1.48790    -1.48790     0.00000     0.00000    -0.00000
  external pressure =       -1.49 kB  Pullay stress =        0.00 kB
 VOLUME and BASIS-vectors are now :
 -----------------------------------------------------------------------------
  energy-cutoff  :      600.00
  volume of cell :       43.80
      direct lattice vectors                 reciprocal lattice vectors
    -0.000000000  2.797692878  2.797692878    -0.178718688  0.178718688  0.178718688
     2.797692878  0.000000000  2.797692878     0.178718688 -0.178718688  0.178718688
     2.797692878  2.797692878  0.000000000     0.178718688  0.178718688 -0.178718688
  length of vectors
     3.956535212  3.956535212  3.956535212     0.309549847  0.309549847  0.309549847

VASP's OUTCAR for XeF2, relaxed in r2SCAN+D3(BJ)
  FREE ENERGIE OF THE ION-ELECTRON SYSTEM (eV)
  ---------------------------------------------------
  free  energy   TOTEN  =       -31.97883831 eV
  energy  without entropy=      -31.97883831  energy(sigma->0) =      -31.97883831
 Edisp (eV)   -0.16727
  in kB      -1.72415    -1.72415    -2.53817     0.00000    -0.00000     0.00000
  external pressure =       -2.00 kB  Pullay stress =        0.00 kB
 VOLUME and BASIS-vectors are now :
 -----------------------------------------------------------------------------
  energy-cutoff  :      600.00
  volume of cell :       62.63
      direct lattice vectors                 reciprocal lattice vectors
    -4.211883274  0.000000000  0.000000000    -0.237423484  0.000000000 -0.141627038
     0.000000000  4.211883274  0.000000000    -0.000000000  0.237423484 -0.141627038
     2.105941637 -2.105941637 -3.530399339    -0.000000000  0.000000000 -0.283254075
  length of vectors
     4.211883274  4.211883274  4.618841830     0.276456377  0.276456377  0.283254075

VASP's OUTCAR for XeF2, relaxed in r2SCAN+D4
  FREE ENERGIE OF THE ION-ELECTRON SYSTEM (eV)
  ---------------------------------------------------
  free  energy   TOTEN  =       -31.96770752 eV
  energy  without entropy=      -31.96770752  energy(sigma->0) =      -31.96770752
  Edisp (eV):   -0.15562
  in kB      -1.64058    -1.64058    -2.51171     0.00000     0.00000     0.00000
  external pressure =       -1.93 kB  Pullay stress =        0.00 kB
 VOLUME and BASIS-vectors are now :
 -----------------------------------------------------------------------------
  energy-cutoff  :      600.00
  volume of cell :       62.82
      direct lattice vectors                 reciprocal lattice vectors
    -4.217279103  0.000000000  0.000000000    -0.237119711  0.000000000 -0.141565252
     0.000000000  4.217279103  0.000000000    -0.000000000  0.237119711 -0.141565252
     2.108639551 -2.108639551 -3.531940177    -0.000000000  0.000000000 -0.283130503
  length of vectors
     4.217279103  4.217279103  4.622480171     0.276163860  0.276163860  0.283130503

VASP's OUTCAR for XeF2, relaxed in r2SCAN+rVV10
  FREE ENERGIE OF THE ION-ELECTRON SYSTEM (eV)
  ---------------------------------------------------
  free  energy   TOTEN  =       -30.93861076 eV
  energy  without entropy=      -30.93861076  energy(sigma->0) =      -30.93861076
  in kB      -2.10020    -2.10020    -1.69340     0.00000     0.00000    -0.00000
  external pressure =       -1.96 kB  Pullay stress =        0.00 kB
 VOLUME and BASIS-vectors are now :
 -----------------------------------------------------------------------------
  energy-cutoff  :      600.00
  volume of cell :       60.63
      direct lattice vectors                 reciprocal lattice vectors
    -4.154082135  0.000000000  0.000000000    -0.240727065  0.000000000 -0.142307221
    -0.000000000  4.154082135  0.000000000    -0.000000000  0.240727065 -0.142307221
     2.077041067 -2.077041067 -3.513525149    -0.000000000  0.000000000 -0.284614442
  length of vectors
     4.154082135  4.154082135  4.579635156     0.279644176  0.279644176  0.284614442

VASP's OUTCAR for XeF2 gas, relaxed in r2SCAN+D3(BJ)
  FREE ENERGIE OF THE ION-ELECTRON SYSTEM (eV)
  ---------------------------------------------------
  free  energy   TOTEN  =       -31.42096147 eV
  energy  without entropy=      -31.42096147  energy(sigma->0) =      -31.42096147
 Edisp (eV)   -0.00782
  in kB      -0.03604    -0.00202    -0.02055     0.01223    -0.02319    -0.01166
  external pressure =       -0.02 kB  Pullay stress =        0.00 kB
 VOLUME and BASIS-vectors are now :
 -----------------------------------------------------------------------------
  energy-cutoff  :      600.00
  volume of cell :     2428.20
      direct lattice vectors                 reciprocal lattice vectors
    12.197720000  0.000000000  0.000000000     0.081982534 -0.000000000 -0.000000000
     0.000000000 14.026080000  0.000000000     0.000000000  0.071295758 -0.000000000
     0.000000000  0.000000000 14.192870000     0.000000000 -0.000000000  0.070457913
  length of vectors
    12.197720000 14.026080000 14.192870000     0.081982534  0.071295758  0.070457913

VASP's OUTCAR for XeF2 gas, relaxed in r2SCAN+D4
  FREE ENERGIE OF THE ION-ELECTRON SYSTEM (eV)
  ---------------------------------------------------
  free  energy   TOTEN  =       -31.42171253 eV
  energy  without entropy=      -31.42171253  energy(sigma->0) =      -31.42171253
  Edisp (eV):   -0.00857
  in kB      -0.03606    -0.00241    -0.02090     0.01206    -0.02284    -0.01151
  external pressure =       -0.02 kB  Pullay stress =        0.00 kB
 VOLUME and BASIS-vectors are now :
 -----------------------------------------------------------------------------
  energy-cutoff  :      600.00
  volume of cell :     2428.20
      direct lattice vectors                 reciprocal lattice vectors
    12.197720000  0.000000000  0.000000000     0.081982534 -0.000000000 -0.000000000
     0.000000000 14.026080000  0.000000000     0.000000000  0.071295758 -0.000000000
     0.000000000  0.000000000 14.192870000     0.000000000 -0.000000000  0.070457913
  length of vectors
    12.197720000 14.026080000 14.192870000     0.081982534  0.071295758  0.070457913

VASP's OUTCAR for XeF2 gas, relaxed in r2SCAN+rVV10
  FREE ENERGIE OF THE ION-ELECTRON SYSTEM (eV)
  ---------------------------------------------------
  free  energy   TOTEN  =       -30.28545056 eV
  energy  without entropy=      -30.28545056  energy(sigma->0) =      -30.28545056
  in kB      -0.04011    -0.01594    -0.03396     0.00671    -0.01135    -0.00637
  external pressure =       -0.03 kB  Pullay stress =        0.00 kB
 VOLUME and BASIS-vectors are now :
 -----------------------------------------------------------------------------
  energy-cutoff  :      600.00
  volume of cell :     2428.20
      direct lattice vectors                 reciprocal lattice vectors
    12.197720000  0.000000000 -0.000000000     0.081982534 -0.000000000 -0.000000000
     0.000000000 14.026080000  0.000000000    -0.000000000  0.071295758 -0.000000000
     0.000000000  0.000000000 14.192870000     0.000000000 -0.000000000  0.070457913
  length of vectors
    12.197720000 14.026080000 14.192870000     0.081982534  0.071295758  0.070457913
